# A shear to the peak of the stress for F1-1: KRbV3AgO9

Its self-consistent runs, the preliminary ones and those for corrections included. Energies and band edges depend on the cutoff and k-points, and different programs and functionals share no zero. A gap that is reported also takes in k-points off these meshes
| Program | Functional | Cutoff (eV) | Cell | Å³/atom | k-points | Energy (eV) | Band edges on its mesh (eV) | Pressure (GPa) | Largest force (eV/Å) |
| --- | --- | --- | --- | --- | --- | --- | --- | --- | --- |
| Our DFT code | r2scan+rvv10 | 500 | Rb4K4Ag4V12O36 | 15.626 | 6 | −105180.61521 | 5.2517 7.4112 | −0.005 | 0.0039 |
| Our DFT code | r2scan+rvv10 | 500 | Rb4K4Ag4V12O36 | 15.626 | 17 | −105180.61514 | 5.2568 7.4112 | −0.005 | 0.0039 |
| Our DFT code | r2scan+rvv10 | 500 | Rb4K4Ag4V12O36 | 15.626 | 14 | −105180.60796 | 5.2459 7.4148 | 0.009 | 0.0016 |
| Our DFT code | r2scan+rvv10 | 500 | Rb4K4Ag4V12O36 | 15.783 | 14 | −105180.58750 | 5.1335 7.3278 | −0.478 | 0.0004 |
| Our DFT code | r2scan+rvv10 | 500 | Rb4K4Ag4V12O36 | 15.783 | 14 | −105180.58687 | 5.0954 7.2967 | −0.414 | 0.0006 |
| Our DFT code | r2scan+rvv10 | 500 | Rb4K4Ag4V12O36 | 15.783 | 14 | −105180.58295 | 5.1099 7.2970 | −0.404 | 0.0021 |
| Our DFT code | r2scan+rvv10 | 500 | Rb4K4Ag4V12O36 | 15.626 | 14 | −105180.60247 | 5.2285 7.4173 | 0.025 | 0.0025 |
| Our DFT code | r2scan+rvv10 | 500 | Rb4K4Ag4V12O36 | 15.626 | 14 | −105180.60563 | 5.2479 7.4121 | −0.021 | 0.0008 |
| Our DFT code | r2scan+rvv10 | 500 | Rb4K4Ag4V12O36 | 15.624 | 14 | −105180.60895 | 5.2519 7.4215 | 0.001 | 0.0008 |
| Our DFT code | r2scan+rvv10 | 500 | Rb4K4Ag4V12O36 | 15.625 | 14 | −105180.60897 | 5.2510 7.4210 | 0.001 | 0.0012 |
| Our DFT code | r2scan+rvv10 | 500 | Rb4K4Ag4V12O36 | 15.620 | 14 | −105180.51528 | 5.2343 7.4524 | 0.024 | 0.0015 |
| Our DFT code | r2scan+rvv10 | 500 | Rb4K4Ag4V12O36 | 15.625 | 14 | −105180.51562 | 5.2336 7.4478 | −0.004 | 0.0008 |
| Our DFT code | r2scan+rvv10 | 500 | Rb4K4Ag4V12O36 | 15.624 | 14 | −105180.22741 | 5.2056 7.4895 | 0.003 | 0.0020 |
| Our DFT code | r2scan+rvv10 | 500 | Rb4K4Ag4V12O36 | 15.627 | 14 | −105180.22903 | 5.2100 7.4897 | −0.001 | 0.0005 |
| Our DFT code | r2scan+rvv10 | 500 | Rb4K4Ag4V12O36 | 15.630 | 14 | −105180.22920 | 5.2113 7.4887 | 0.001 | 0.0009 |
| Our DFT code | r2scan+rvv10 | 500 | Rb4K4Ag4V12O36 | 15.633 | 14 | −105179.80126 | 5.2158 7.4994 | 0.031 | 0.0013 |
| Our DFT code | r2scan+rvv10 | 500 | Rb4K4Ag4V12O36 | 15.672 | 14 | −105179.81104 | 5.2017 7.4738 | 0.004 | 0.0008 |
| Our DFT code | r2scan+rvv10 | 500 | Rb4K4Ag4V12O36 | 15.678 | 14 | −105179.81097 | 5.1967 7.4695 | −0.002 | 0.0005 |
| Our DFT code | r2scan+rvv10 | 500 | Rb4K4Ag4V12O36 | 15.724 | 14 | −105179.28600 | 5.2426 7.4468 | −0.003 | 0.0014 |
| Our DFT code | r2scan+rvv10 | 500 | Rb4K4Ag4V12O36 | 15.725 | 14 | −105179.28216 | 5.2422 7.4437 | 0.026 | 0.0010 |
| Our DFT code | r2scan+rvv10 | 500 | Rb4K4Ag4V12O36 | 15.737 | 14 | −105179.28210 | 5.2332 7.4351 | 0.004 | 0.0017 |
| Our DFT code | r2scan+rvv10 | 500 | Rb4K4Ag4V12O36 | 15.794 | 14 | −105178.62929 | 5.2563 7.4081 | 0.024 | 0.0020 |
| Our DFT code | r2scan+rvv10 | 500 | Rb4K4Ag4V12O36 | 15.806 | 14 | −105178.62355 | 5.2395 7.3939 | −0.010 | 0.0023 |
| Our DFT code | r2scan+rvv10 | 500 | Rb4K4Ag4V12O36 | 15.806 | 14 | −105178.62368 | 5.2417 7.3947 | −0.000 | 0.0009 |
| Our DFT code | r2scan+rvv10 | 500 | Rb4K4Ag4V12O36 | 15.875 | 14 | −105177.93007 | 5.2581 7.3531 | −0.072 | 0.0017 |
| Our DFT code | r2scan+rvv10 | 500 | Rb4K4Ag4V12O36 | 15.838 | 14 | −105177.95158 | 5.2872 7.3726 | −0.030 | 0.0017 |
| Our DFT code | r2scan+rvv10 | 500 | Rb4K4Ag4V12O36 | 15.758 | 14 | −105177.96623 | 5.3611 7.4206 | 0.103 | 0.0011 |
| Our DFT code | r2scan+rvv10 | 500 | Rb4K4Ag4V12O36 | 15.818 | 14 | −105177.97044 | 5.3065 7.3822 | −0.003 | 0.0019 |
| Our DFT code | r2scan+rvv10 | 500 | Rb4K4Ag4V12O36 | 15.771 | 14 | −105178.96664 | 5.2376 7.4146 | −0.000 | 0.0018 |
| Our DFT code | r2scan+rvv10 | 500 | Rb4K4Ag4V12O36 | 15.772 | 14 | −105178.96782 | 5.2386 7.4146 | 0.002 | 0.0007 |
| Our DFT code | r2scan+rvv10 | 500 | Rb4K4Ag4V12O36 | 15.812 | 14 | −105178.26968 | 5.2873 7.3879 | 0.038 | 0.0020 |
| Our DFT code | r2scan+rvv10 | 500 | Rb4K4Ag4V12O36 | 15.819 | 14 | −105178.27062 | 5.2736 7.3836 | −0.015 | 0.0012 |
| Our DFT code | r2scan+rvv10 | 500 | Rb4K4Ag4V12O36 | 15.821 | 14 | −105178.26892 | 5.2694 7.3828 | −0.004 | 0.0014 |
| Our DFT code | r2scan+rvv10 | 500 | Rb4K4Ag4V12O36 | 15.789 | 14 | −105178.79857 | 5.2399 7.4046 | 0.001 | 0.0018 |
